# A comparison of methods: Zn4HI7

The nominal charges in Zn4HI7 are Zn +2, H -1 and I -1.

VASP's OUTCAR for polymorph S1, relaxed in r2SCAN+D3(BJ)
  FREE ENERGIE OF THE ION-ELECTRON SYSTEM (eV)
  ---------------------------------------------------
  free  energy   TOTEN  =      -439.14828108 eV
  energy  without entropy=     -439.14828108  energy(sigma->0) =     -439.14828108
 Edisp (eV)   -3.04492
  in kB      -4.88042    -3.39517     1.78004    -0.02696    -0.01536     0.01906
  external pressure =       -2.17 kB  Pullay stress =        0.00 kB
 VOLUME and BASIS-vectors are now :
 -----------------------------------------------------------------------------
  energy-cutoff  :      600.00
  volume of cell :      789.37
      direct lattice vectors                 reciprocal lattice vectors
     4.212007899  0.001778133  0.001629955     0.237412097  0.000016857  0.011251901
    -0.000349341  4.274358152  0.000967375    -0.000098775  0.233953241  0.000024616
    -2.077950685 -0.005490527 43.844211026    -0.000008824 -0.000005163  0.022807609
  length of vectors
     4.212008590  4.274358276 43.893424902     0.237678585  0.233953263  0.022807612

VASP's OUTCAR for polymorph S1, relaxed in r2SCAN+D4
  FREE ENERGIE OF THE ION-ELECTRON SYSTEM (eV)
  ---------------------------------------------------
  free  energy   TOTEN  =      -438.52183308 eV
  energy  without entropy=     -438.52183308  energy(sigma->0) =     -438.52183308
  Edisp (eV):   -2.38539
  in kB      -4.58271    -3.45485     1.45579     0.00905     0.00587    -0.00134
  external pressure =       -2.19 kB  Pullay stress =        0.00 kB
 VOLUME and BASIS-vectors are now :
 -----------------------------------------------------------------------------
  energy-cutoff  :      600.00
  volume of cell :      797.35
      direct lattice vectors                 reciprocal lattice vectors
     4.217516323  0.000441267  0.000031659     0.237106279  0.000093373  0.011273330
    -0.001712131  4.285441856  0.000515694    -0.000024415  0.233348151  0.000049334
    -2.097512774 -0.009546462 44.116009839    -0.000000170 -0.000002728  0.022667499
  length of vectors
     4.217516347  4.285442229 44.165846251     0.237374144  0.233348157  0.022667499

VASP's OUTCAR for polymorph S1, relaxed in r2SCAN+rVV10
  FREE ENERGIE OF THE ION-ELECTRON SYSTEM (eV)
  ---------------------------------------------------
  free  energy   TOTEN  =      -429.18561068 eV
  energy  without entropy=     -429.18561068  energy(sigma->0) =     -429.18561068
  in kB      -5.47993    -4.08105     1.07877    -0.03582     0.00826     0.02755
  external pressure =       -2.83 kB  Pullay stress =        0.00 kB
 VOLUME and BASIS-vectors are now :
 -----------------------------------------------------------------------------
  energy-cutoff  :      600.00
  volume of cell :      787.04
      direct lattice vectors                 reciprocal lattice vectors
     4.216124017  0.003296332  0.005368167     0.237170602 -0.000065046  0.011092243
     0.001192982  4.278060527 -0.000421057    -0.000182885  0.233750844  0.000101847
    -2.040647628 -0.020607611 43.632317526    -0.000029181  0.000002264  0.022917428
  length of vectors
     4.216128723  4.278060715 43.680016027     0.237429856  0.233750938  0.022917447

VASP's OUTCAR for polymorph S24, relaxed in r2SCAN+D3(BJ)
  FREE ENERGIE OF THE ION-ELECTRON SYSTEM (eV)
  ---------------------------------------------------
  free  energy   TOTEN  =      -439.13321907 eV
  energy  without entropy=     -439.13321907  energy(sigma->0) =     -439.13321907
 Edisp (eV)   -2.73811
  in kB      -0.35178    -0.53635     0.21477     0.00000     0.00000    -0.11255
  external pressure =       -0.22 kB  Pullay stress =        0.00 kB
 VOLUME and BASIS-vectors are now :
 -----------------------------------------------------------------------------
  energy-cutoff  :      600.00
  volume of cell :      867.91
      direct lattice vectors                 reciprocal lattice vectors
     5.127110995 -6.462939319 -0.008072704     0.097527343 -0.077364180  0.004151355
     5.127110995  6.462939319 -0.008072704     0.097527343  0.077364180  0.004151355
    -0.557486298 -0.000000000 13.096967927     0.000120228  0.000000000  0.076358668
  length of vectors
     8.249661627  8.249661627 13.108827554     0.124555340  0.124555340  0.076358763

VASP's OUTCAR for polymorph S24, relaxed in r2SCAN+D4
  FREE ENERGIE OF THE ION-ELECTRON SYSTEM (eV)
  ---------------------------------------------------
  free  energy   TOTEN  =      -438.57702567 eV
  energy  without entropy=     -438.57702567  energy(sigma->0) =     -438.57702567
  Edisp (eV):   -2.14536
  in kB      -0.39071    -0.64754    -0.01643     0.00000     0.00000    -0.00748
  external pressure =       -0.35 kB  Pullay stress =        0.00 kB
 VOLUME and BASIS-vectors are now :
 -----------------------------------------------------------------------------
  energy-cutoff  :      600.00
  volume of cell :      881.25
      direct lattice vectors                 reciprocal lattice vectors
     5.125231106 -6.464714196 -0.027822954     0.097580767 -0.077342940  0.004456172
     5.125231106  6.464714196 -0.027822954     0.097580767  0.077342940  0.004456172
    -0.607450094 -0.000000000 13.301876088     0.000408211  0.000000000  0.075196007
  length of vectors
     8.249927130  8.249927130 13.315738924     0.124594518  0.124594518  0.075197115

VASP's OUTCAR for polymorph S24, relaxed in r2SCAN+rVV10
  FREE ENERGIE OF THE ION-ELECTRON SYSTEM (eV)
  ---------------------------------------------------
  free  energy   TOTEN  =      -429.14469670 eV
  energy  without entropy=     -429.14469670  energy(sigma->0) =     -429.14469670
  in kB      -1.96648    -1.90295    -1.34511     0.12065    -0.07888    -0.06594
  external pressure =       -1.74 kB  Pullay stress =        0.00 kB
 VOLUME and BASIS-vectors are now :
 -----------------------------------------------------------------------------
  energy-cutoff  :      600.00
  volume of cell :      859.90
      direct lattice vectors                 reciprocal lattice vectors
     8.242319794 -0.000073866 -0.013515654     0.121331463  0.028472062  0.003744950
    -1.882507214  8.023984340 -0.013891362     0.000007328  0.124634641  0.003787453
    -0.308628742 -0.395130782 13.003261808     0.000126120  0.000162741  0.076911720
  length of vectors
     8.242330876  8.241865752 13.012924256     0.124683627  0.124692175  0.076911995

VASP's OUTCAR for polymorph S2, relaxed in r2SCAN+D3(BJ)
  FREE ENERGIE OF THE ION-ELECTRON SYSTEM (eV)
  ---------------------------------------------------
  free  energy   TOTEN  =      -439.13075603 eV
  energy  without entropy=     -439.13075603  energy(sigma->0) =     -439.13075603
 Edisp (eV)   -3.01000
  in kB      -5.86077    -4.78602     0.24107    -0.01575    -0.01052     0.00684
  external pressure =       -3.47 kB  Pullay stress =        0.00 kB
 VOLUME and BASIS-vectors are now :
 -----------------------------------------------------------------------------
  energy-cutoff  :      600.00
  volume of cell :      798.50
      direct lattice vectors                 reciprocal lattice vectors
     4.213647475  0.001281882 -0.000709683     0.237325980  0.000017466  0.011328080
    -0.000355658  4.281681093  0.000849534    -0.000071024  0.233553086  0.000165013
    -2.112598529 -0.031913275 44.259494203     0.000003807 -0.000004483  0.022594201
  length of vectors
     4.213647730  4.281681192 44.309896390     0.237596184  0.233553156  0.022594202

VASP's OUTCAR for polymorph S2, relaxed in r2SCAN+D4
  FREE ENERGIE OF THE ION-ELECTRON SYSTEM (eV)
  ---------------------------------------------------
  free  energy   TOTEN  =      -438.50477701 eV
  energy  without entropy=     -438.50477701  energy(sigma->0) =     -438.50477701
  Edisp (eV):   -2.33757
  in kB      -6.90413    -5.74695    -1.12743    -0.00826     0.00663     0.01260
  external pressure =       -4.59 kB  Pullay stress =        0.00 kB
 VOLUME and BASIS-vectors are now :
 -----------------------------------------------------------------------------
  energy-cutoff  :      600.00
  volume of cell :      814.67
      direct lattice vectors                 reciprocal lattice vectors
     4.221914536  0.001201631 -0.000597091     0.236860935  0.000024144  0.011145334
    -0.000440388  4.291895854  0.000061758    -0.000066286  0.232997256  0.000204466
    -2.115554389 -0.040056374 44.959903735     0.000003146 -0.000000320  0.022242188
  length of vectors
     4.221914749  4.291895877 45.009666947     0.237123010  0.232997355  0.022242188

VASP's OUTCAR for polymorph S2, relaxed in r2SCAN+rVV10
  FREE ENERGIE OF THE ION-ELECTRON SYSTEM (eV)
  ---------------------------------------------------
  free  energy   TOTEN  =      -429.17097642 eV
  energy  without entropy=     -429.17097642  energy(sigma->0) =     -429.17097642
  in kB      -6.46631    -5.37211    -0.23321    -0.00586    -0.00110     0.02019
  external pressure =       -4.02 kB  Pullay stress =        0.00 kB
 VOLUME and BASIS-vectors are now :
 -----------------------------------------------------------------------------
  energy-cutoff  :      600.00
  volume of cell :      795.28
      direct lattice vectors                 reciprocal lattice vectors
     4.216446447  0.000732559 -0.001147345     0.237169632  0.000048916  0.011408143
    -0.000914492  4.282452599  0.000649370    -0.000040522  0.233511014  0.000176737
    -2.118554071 -0.033702922 44.043832423     0.000006179 -0.000003442  0.022704949
  length of vectors
     4.216446667  4.282452745 44.094768190     0.237443851  0.233511084  0.022704950

VASP's OUTCAR for polymorph S7, relaxed in r2SCAN+D3(BJ)
  FREE ENERGIE OF THE ION-ELECTRON SYSTEM (eV)
  ---------------------------------------------------
  free  energy   TOTEN  =      -439.12884314 eV
  energy  without entropy=     -439.12884314  energy(sigma->0) =     -439.12884314
 Edisp (eV)   -2.96873
  in kB       1.07038     1.08689     1.07939     0.00000     0.00000     0.03984
  external pressure =        1.08 kB  Pullay stress =        0.00 kB
 VOLUME and BASIS-vectors are now :
 -----------------------------------------------------------------------------
  energy-cutoff  :      600.00
  volume of cell :      805.64
      direct lattice vectors                 reciprocal lattice vectors
     0.000000000 -5.188469348 -0.000000000    -0.071635266 -0.192735069 -0.016645856
    -6.981144948  2.594234674  0.005777864    -0.143233322 -0.000000000  0.011668090
    -1.811765707  2.594234674-22.240590954    -0.000037210  0.000000000 -0.044959803
  length of vectors
     5.188469348  7.447581602 22.464559522     0.206289852  0.143707790  0.044959818

VASP's OUTCAR for polymorph S7, relaxed in r2SCAN+D4
  FREE ENERGIE OF THE ION-ELECTRON SYSTEM (eV)
  ---------------------------------------------------
  free  energy   TOTEN  =      -438.52301298 eV
  energy  without entropy=     -438.52301298  energy(sigma->0) =     -438.52301298
  Edisp (eV):   -2.30540
  in kB       0.23664     0.22647     0.17243    -0.00000     0.00000     0.01849
  external pressure =        0.21 kB  Pullay stress =        0.00 kB
 VOLUME and BASIS-vectors are now :
 -----------------------------------------------------------------------------
  energy-cutoff  :      600.00
  volume of cell :      820.03
      direct lattice vectors                 reciprocal lattice vectors
     0.000000000 -5.232829760 -0.000000000    -0.071052883 -0.191101191 -0.016527889
    -7.036173948  2.616414880 -0.003603235    -0.142128760 -0.000000000  0.011843650
    -1.856014248  2.616414880-22.272948816     0.000022993  0.000000000 -0.044899429
  length of vectors
     5.232829760  7.506889078 22.502770156     0.204551579  0.142621374  0.044899435

VASP's OUTCAR for polymorph S7, relaxed in r2SCAN+rVV10
  FREE ENERGIE OF THE ION-ELECTRON SYSTEM (eV)
  ---------------------------------------------------
  free  energy   TOTEN  =      -429.18796895 eV
  energy  without entropy=     -429.18796895  energy(sigma->0) =     -429.18796895
  in kB      -0.40747    -0.53525    -0.50270     0.00000     0.00000     0.01365
  external pressure =       -0.48 kB  Pullay stress =        0.00 kB
 VOLUME and BASIS-vectors are now :
 -----------------------------------------------------------------------------
  energy-cutoff  :      600.00
  volume of cell :      811.11
      direct lattice vectors                 reciprocal lattice vectors
     0.000000000 -5.191734495 -0.000000000    -0.071294088 -0.192613856 -0.016679179
    -7.010328551  2.595867247 -0.012291806    -0.142666854 -0.000000000  0.011513103
    -1.798707549  2.595867247-22.289033864     0.000078677  0.000000000 -0.044871461
  length of vectors
     5.191734495  7.475518995 22.511661560     0.206061009  0.143130649  0.044871530

VASP's OUTCAR for polymorph S3, relaxed in r2SCAN+D3(BJ)
  FREE ENERGIE OF THE ION-ELECTRON SYSTEM (eV)
  ---------------------------------------------------
  free  energy   TOTEN  =      -439.13919194 eV
  energy  without entropy=     -439.13919194  energy(sigma->0) =     -439.13919194
 Edisp (eV)   -2.98120
  in kB       1.05974     1.18095     1.29255    -0.00000     0.00000    -0.29931
  external pressure =        1.18 kB  Pullay stress =        0.00 kB
 VOLUME and BASIS-vectors are now :
 -----------------------------------------------------------------------------
  energy-cutoff  :      600.00
  volume of cell :      803.39
      direct lattice vectors                 reciprocal lattice vectors
     0.000000000 -5.208145712 -0.000000000    -0.071258710 -0.192006917 -0.015950723
    -7.015318878  2.604072856 -0.006107874    -0.142557016 -0.000000000  0.013576683
    -2.094298058  2.604072856-21.990414726     0.000039595  0.000000000 -0.045478129
  length of vectors
     5.208145712  7.483042944 22.242877953     0.205423673  0.143202057  0.045478147

VASP's OUTCAR for polymorph S3, relaxed in r2SCAN+D4
  FREE ENERGIE OF THE ION-ELECTRON SYSTEM (eV)
  ---------------------------------------------------
  free  energy   TOTEN  =      -438.51815393 eV
  energy  without entropy=     -438.51815393  energy(sigma->0) =     -438.51815393
  Edisp (eV):   -2.31755
  in kB       1.78056     1.95888     1.86251    -0.00000     0.00000     0.02427
  external pressure =        1.87 kB  Pullay stress =        0.00 kB
 VOLUME and BASIS-vectors are now :
 -----------------------------------------------------------------------------
  energy-cutoff  :      600.00
  volume of cell :      816.46
      direct lattice vectors                 reciprocal lattice vectors
     0.000000000 -5.240930241 -0.000000000    -0.070659387 -0.190805821 -0.015786086
    -7.071829871  2.620465121 -0.019563876    -0.141444355 -0.000000000  0.013822263
    -2.153318876  2.620465121-22.035088740     0.000125582  0.000000000 -0.045394436
  length of vectors
     5.240930241  7.541750322 22.294590272     0.204080403  0.142118122  0.045394609

VASP's OUTCAR for polymorph S5, relaxed in r2SCAN+D3(BJ)
  FREE ENERGIE OF THE ION-ELECTRON SYSTEM (eV)
  ---------------------------------------------------
  free  energy   TOTEN  =      -439.12837522 eV
  energy  without entropy=     -439.12837522  energy(sigma->0) =     -439.12837522
 Edisp (eV)   -2.95869
  in kB      -0.30946    -0.45408    -0.37380    -0.00099    -0.00579     0.02713
  external pressure =       -0.38 kB  Pullay stress =        0.00 kB
 VOLUME and BASIS-vectors are now :
 -----------------------------------------------------------------------------
  energy-cutoff  :      600.00
  volume of cell :      809.24
      direct lattice vectors                 reciprocal lattice vectors
     5.222398812  0.005348207 -0.001493234     0.191557954 -0.071102786  0.007875963
     2.612704231  7.038183321 -0.006327325    -0.000150045  0.142123679 -0.015728375
    -0.000833202  2.437212794 22.022985461     0.000012945  0.000036012  0.045403120
  length of vectors
     5.222401764  7.507482127 22.157434317     0.204480040  0.142991413  0.045403136

VASP's OUTCAR for polymorph S5, relaxed in r2SCAN+D4
  FREE ENERGIE OF THE ION-ELECTRON SYSTEM (eV)
  ---------------------------------------------------
  free  energy   TOTEN  =      -438.51117708 eV
  energy  without entropy=     -438.51117708  energy(sigma->0) =     -438.51117708
  Edisp (eV):   -2.30907
  in kB      -0.12396    -0.20653    -0.20485     0.00668    -0.01010     0.01739
  external pressure =       -0.18 kB  Pullay stress =        0.00 kB
 VOLUME and BASIS-vectors are now :
 -----------------------------------------------------------------------------
  energy-cutoff  :      600.00
  volume of cell :      819.50
      direct lattice vectors                 reciprocal lattice vectors
     5.252792740  0.005189015 -0.001205514     0.190446518 -0.070656689  0.007836862
     2.627652800  7.081572693 -0.008529575    -0.000143128  0.141245802 -0.015671955
     0.000331626  2.445002913 22.035945316     0.000010363  0.000050807  0.045374762
  length of vectors
     5.252795441  7.553363740 22.171173296     0.203282218  0.142112657  0.045374792

VASP's OUTCAR for polymorph S5, relaxed in r2SCAN+rVV10
  FREE ENERGIE OF THE ION-ELECTRON SYSTEM (eV)
  ---------------------------------------------------
  free  energy   TOTEN  =      -429.18172480 eV
  energy  without entropy=     -429.18172480  energy(sigma->0) =     -429.18172480
  in kB      -1.77837    -1.59159    -1.75398     0.00039     0.01394     0.03243
  external pressure =       -1.71 kB  Pullay stress =        0.00 kB
 VOLUME and BASIS-vectors are now :
 -----------------------------------------------------------------------------
  energy-cutoff  :      600.00
  volume of cell :      804.69
      direct lattice vectors                 reciprocal lattice vectors
     5.194559149 -0.003230505  0.000116310     0.192553261  0.071268378  0.008003492
    -2.598604972  7.020360487  0.005017080     0.000088242  0.142464120  0.015911641
    -0.004999942 -2.464868117 22.069106632    -0.000001035 -0.000032763  0.045308551
  length of vectors
     5.194560155  7.485868977 22.206329444     0.205475049  0.143349969  0.045308563

VASP's OUTCAR for polymorph S6, relaxed in r2SCAN+D3(BJ)
  FREE ENERGIE OF THE ION-ELECTRON SYSTEM (eV)
  ---------------------------------------------------
  free  energy   TOTEN  =      -439.12571039 eV
  energy  without entropy=     -439.12571039  energy(sigma->0) =     -439.12571039
 Edisp (eV)   -2.94665
  in kB      -0.95838    -1.02582    -1.22394     0.03023    -0.00513    -0.01403
  external pressure =       -1.07 kB  Pullay stress =        0.00 kB
 VOLUME and BASIS-vectors are now :
 -----------------------------------------------------------------------------
  energy-cutoff  :      600.00
  volume of cell :      812.42
      direct lattice vectors                 reciprocal lattice vectors
     5.222099282 -0.016754669  0.000364438     0.191722814  0.071357549  0.000007092
    -2.626020325  7.055567571 -0.000500220     0.000455277  0.141901494  0.000029429
     0.000888439 -0.004581201 22.076087883    -0.000003155  0.000002037  0.045297881
  length of vectors
     5.222126173  7.528413960 22.076088376     0.204571595  0.141902228  0.045297882

VASP's OUTCAR for polymorph S6, relaxed in r2SCAN+D4
  FREE ENERGIE OF THE ION-ELECTRON SYSTEM (eV)
  ---------------------------------------------------
  free  energy   TOTEN  =      -438.50880426 eV
  energy  without entropy=     -438.50880426  energy(sigma->0) =     -438.50880426
  Edisp (eV):   -2.32832
  in kB       1.03113     1.11550     1.16968    -0.04218     0.00932    -0.00581
  external pressure =        1.11 kB  Pullay stress =        0.00 kB
 VOLUME and BASIS-vectors are now :
 -----------------------------------------------------------------------------
  energy-cutoff  :      600.00
  volume of cell :      812.32
      direct lattice vectors                 reciprocal lattice vectors
     5.234885656  0.006639007 -0.000295523     0.191116288 -0.071081359  0.000018669
     2.620179428  7.044869586 -0.003192453    -0.000180110  0.142014227 -0.000066430
     0.001681980  0.010310304 22.036993228     0.000002537  0.000019620  0.045378232
  length of vectors
     5.234889874  7.516351370 22.036995704     0.203906831  0.142014357  0.045378236

VASP's OUTCAR for polymorph S6, relaxed in r2SCAN+rVV10
  FREE ENERGIE OF THE ION-ELECTRON SYSTEM (eV)
  ---------------------------------------------------
  free  energy   TOTEN  =      -429.18006152 eV
  energy  without entropy=     -429.18006152  energy(sigma->0) =     -429.18006152
  in kB      -2.03480    -2.07073    -2.17712    -0.00705    -0.00074     0.01233
  external pressure =       -2.09 kB  Pullay stress =        0.00 kB
 VOLUME and BASIS-vectors are now :
 -----------------------------------------------------------------------------
  energy-cutoff  :      600.00
  volume of cell :      808.77
      direct lattice vectors                 reciprocal lattice vectors
     5.188842128  0.003220014 -0.000510452     0.192765316 -0.071043388  0.000062585
     2.596269643  7.044579091  0.000493591    -0.000088122  0.141985608 -0.000112423
    -0.000727265  0.017522561 22.130885039     0.000004448 -0.000004805  0.045185725
  length of vectors
     5.188843152  7.507776693 22.130891987     0.205440098  0.141985680  0.045185726

VASP's OUTCAR for polymorph S4, relaxed in r2SCAN+D3(BJ)
  FREE ENERGIE OF THE ION-ELECTRON SYSTEM (eV)
  ---------------------------------------------------
  free  energy   TOTEN  =      -439.11640604 eV
  energy  without entropy=     -439.11640604  energy(sigma->0) =     -439.11640604
 Edisp (eV)   -2.96679
  in kB       0.28943     0.17827     0.33655     0.03671     0.02935     0.08438
  external pressure =        0.27 kB  Pullay stress =        0.00 kB
 VOLUME and BASIS-vectors are now :
 -----------------------------------------------------------------------------
  energy-cutoff  :      600.00
  volume of cell :      807.41
      direct lattice vectors                 reciprocal lattice vectors
     5.358270856 -0.003746209 -0.002424608     0.186689016  0.070334590  0.027561521
    -2.679276800  7.106390526  0.013296969     0.000102021  0.140741899  0.008005103
    -2.677383997 -1.204371908 21.208814474     0.000021278 -0.000080198  0.047148339
  length of vectors
     5.358272714  7.594701264 21.411041734     0.201393597  0.140969409  0.047148412

VASP's OUTCAR for polymorph S4, relaxed in r2SCAN+D4
  FREE ENERGIE OF THE ION-ELECTRON SYSTEM (eV)
  ---------------------------------------------------
  free  energy   TOTEN  =      -438.49418238 eV
  energy  without entropy=     -438.49418238  energy(sigma->0) =     -438.49418238
  Edisp (eV):   -2.29817
  in kB       0.19494     0.02759     0.17140     0.04923    -0.01900     0.07333
  external pressure =        0.13 kB  Pullay stress =        0.00 kB
 VOLUME and BASIS-vectors are now :
 -----------------------------------------------------------------------------
  energy-cutoff  :      600.00
  volume of cell :      824.04
      direct lattice vectors                 reciprocal lattice vectors
     5.367359432 -0.004721425 -0.002858393     0.186386813  0.069413529  0.027038195
    -2.685105005  7.190757148  0.049276038     0.000126193  0.139064813  0.007255955
    -2.683402895 -1.111631487 21.351764677     0.000024661 -0.000311644  0.046821411
  length of vectors
     5.367362270  7.675884664 21.548415962     0.200722061  0.139254038  0.046822454

VASP's OUTCAR for polymorph S4, relaxed in r2SCAN+rVV10
  FREE ENERGIE OF THE ION-ELECTRON SYSTEM (eV)
  ---------------------------------------------------
  free  energy   TOTEN  =      -429.17049293 eV
  energy  without entropy=     -429.17049293  energy(sigma->0) =     -429.17049293
  in kB      -0.71751    -0.67589    -0.64499     0.04384     0.02098     0.09276
  external pressure =       -0.68 kB  Pullay stress =        0.00 kB
 VOLUME and BASIS-vectors are now :
 -----------------------------------------------------------------------------
  energy-cutoff  :      600.00
  volume of cell :      803.60
      direct lattice vectors                 reciprocal lattice vectors
     5.349793657 -0.002117488 -0.001575039     0.186959230  0.070545450  0.027886171
    -2.676903205  7.089173360  0.013011300     0.000058336  0.141066607  0.008494976
    -2.679635406 -1.274986771 21.190686143     0.000013860 -0.000081373  0.047187400
  length of vectors
     5.349794308  7.577754218 21.397458176     0.201762367  0.141322169  0.047187473

VASP's OUTCAR for polymorph S8, relaxed in r2SCAN+D3(BJ)
  FREE ENERGIE OF THE ION-ELECTRON SYSTEM (eV)
  ---------------------------------------------------
  free  energy   TOTEN  =      -878.24194235 eV
  energy  without entropy=     -878.24194235  energy(sigma->0) =     -878.24194235
 Edisp (eV)   -5.91745
  in kB      -1.93874    -2.08935    -1.88530    -0.02532     0.01619    -0.03445
  external pressure =       -1.97 kB  Pullay stress =        0.00 kB
 VOLUME and BASIS-vectors are now :
 -----------------------------------------------------------------------------
  energy-cutoff  :      600.00
  volume of cell :     1619.05
      direct lattice vectors                 reciprocal lattice vectors
     5.284421283 -0.004432806  0.001745643     0.189293012  0.070897832  0.005873376
    -2.643916947  7.060148584 -0.012637081     0.000114983  0.141704185  0.011758828
     0.002256042 -3.602701927 43.415694221    -0.000007578  0.000038395  0.023036332
  length of vectors
     5.284423431  7.538975696 43.564916744     0.202219790  0.142191278  0.023036365

VASP's OUTCAR for polymorph S8, relaxed in r2SCAN+D4
  FREE ENERGIE OF THE ION-ELECTRON SYSTEM (eV)
  ---------------------------------------------------
  free  energy   TOTEN  =      -877.00358047 eV
  energy  without entropy=     -877.00358047  energy(sigma->0) =     -877.00358047
  Edisp (eV):   -4.62534
  in kB      -0.66357    -0.88907    -0.77149     0.02265    -0.00729    -0.02205
  external pressure =       -0.77 kB  Pullay stress =        0.00 kB
 VOLUME and BASIS-vectors are now :
 -----------------------------------------------------------------------------
  energy-cutoff  :      600.00
  volume of cell :     1637.19
      direct lattice vectors                 reciprocal lattice vectors
     5.297143887 -0.003096499  0.001422817     0.188820546  0.070449273  0.006004128
    -2.648483393  7.100788249 -0.026196208     0.000079144  0.140903215  0.011997111
    -0.001331287 -3.707961556 43.549134958    -0.000006121  0.000082456  0.022969589
  length of vectors
     5.297144983  7.578676948 43.706705850     0.201624275  0.141413057  0.022969738

VASP's OUTCAR for polymorph S8, relaxed in r2SCAN+rVV10
  FREE ENERGIE OF THE ION-ELECTRON SYSTEM (eV)
  ---------------------------------------------------
  free  energy   TOTEN  =      -858.34410360 eV
  energy  without entropy=     -858.34410360  energy(sigma->0) =     -858.34410360
  in kB      -0.20288    -0.23072    -0.08119     0.01295    -0.00837    -0.05922
  external pressure =       -0.17 kB  Pullay stress =        0.00 kB
 VOLUME and BASIS-vectors are now :
 -----------------------------------------------------------------------------
  energy-cutoff  :      600.00
  volume of cell :     1609.00
      direct lattice vectors                 reciprocal lattice vectors
     5.269264380 -0.002318795  0.000997731     0.189810023  0.071086164  0.005651540
    -2.635735263  7.038541061 -0.009539880     0.000060390  0.142112888  0.011344630
     0.005292755 -3.464153407 43.395028995    -0.000004351  0.000029607  0.023046478
  length of vectors
     5.269264985  7.515866660 43.533078553     0.202763477  0.142564993  0.023046498

VASP's OUTCAR for ZnI2, relaxed in r2SCAN+D3(BJ)
  FREE ENERGIE OF THE ION-ELECTRON SYSTEM (eV)
  ---------------------------------------------------
  free  energy   TOTEN  =      -968.34228581 eV
  energy  without entropy=     -968.34228581  energy(sigma->0) =     -968.34228581
 Edisp (eV)   -6.37698
  in kB      -0.72399    -0.72399    -0.76036     0.00000     0.00000    -0.00000
  external pressure =       -0.74 kB  Pullay stress =        0.00 kB
 VOLUME and BASIS-vectors are now :
 -----------------------------------------------------------------------------
  energy-cutoff  :      600.00
  volume of cell :     1776.15
      direct lattice vectors                 reciprocal lattice vectors
   -12.273871850  0.000000000  0.000000000    -0.081473883  0.000000000 -0.042408581
     0.000000000 12.273871850  0.000000000    -0.000000000  0.081473883 -0.042408581
     6.136935925 -6.136935925-11.790066693    -0.000000000  0.000000000 -0.084817162
  length of vectors
    12.273871850 12.273871850 14.640001289     0.091850321  0.091850321  0.084817162

VASP's OUTCAR for ZnI2, relaxed in r2SCAN+D4
  FREE ENERGIE OF THE ION-ELECTRON SYSTEM (eV)
  ---------------------------------------------------
  free  energy   TOTEN  =      -967.01350495 eV
  energy  without entropy=     -967.01350495  energy(sigma->0) =     -967.01350495
  Edisp (eV):   -4.95033
  in kB      -0.75172    -0.75172    -0.87848     0.00000    -0.00000     0.00000
  external pressure =       -0.79 kB  Pullay stress =        0.00 kB
 VOLUME and BASIS-vectors are now :
 -----------------------------------------------------------------------------
  energy-cutoff  :      600.00
  volume of cell :     1808.08
      direct lattice vectors                 reciprocal lattice vectors
    -0.000000000-12.385777400  0.000000000     0.000000000 -0.080737766  0.042422686
   -12.385777400 -0.000000000  0.000000000    -0.080737766  0.000000000 -0.042422686
     6.192888700 -6.192888700-11.786146767    -0.000000000  0.000000000 -0.084845371
  length of vectors
    12.385777400 12.385777400 14.683902632     0.091204557  0.091204557  0.084845371

VASP's OUTCAR for Zn, relaxed in r2SCAN+D3(BJ)
  FREE ENERGIE OF THE ION-ELECTRON SYSTEM (eV)
  ---------------------------------------------------
  free  energy   TOTEN  =       -18.2001377974 eV
  energy  without entropy=      -18.1992928610  energy(sigma->0) =      -18.19971533
 Edisp (eV)   -0.41218
  in kB      -9.89309    -9.89309    18.19114     0.00000    -0.00000     0.00000
  external pressure =       -0.53 kB  Pullay stress =        0.00 kB
 VOLUME and BASIS-vectors are now :
 -----------------------------------------------------------------------------
  energy-cutoff  :      600.00
  volume of cell :       28.13
      direct lattice vectors                 reciprocal lattice vectors
     2.597440645  0.000000000  0.000000000     0.384994360  0.222276598  0.000000000
    -1.298720323  2.249449584  0.000000000     0.000000000  0.444553195  0.000000000
     0.000000000  0.000000000  4.815290449     0.000000000  0.000000000  0.207671793
  length of vectors
     2.597440645  2.597440645  4.815290449     0.444553195  0.444553195  0.207671793

VASP's OUTCAR for Zn, relaxed in r2SCAN+D4
  FREE ENERGIE OF THE ION-ELECTRON SYSTEM (eV)
  ---------------------------------------------------
  free  energy   TOTEN  =       -18.0359166628 eV
  energy  without entropy=      -18.0349372919  energy(sigma->0) =      -18.03542698
  Edisp (eV):   -0.24195
  in kB      -9.88789    -9.88789    16.80701     0.00000    -0.00000     0.00000
  external pressure =       -0.99 kB  Pullay stress =        0.00 kB
 VOLUME and BASIS-vectors are now :
 -----------------------------------------------------------------------------
  energy-cutoff  :      600.00
  volume of cell :       28.53
      direct lattice vectors                 reciprocal lattice vectors
     2.603703015  0.000000000  0.000000000     0.384068380  0.221741983  0.000000000
    -1.301851507  2.254872955  0.000000000     0.000000000  0.443483966  0.000000000
     0.000000000  0.000000000  4.859656157     0.000000000  0.000000000  0.205775875
  length of vectors
     2.603703015  2.603703015  4.859656157     0.443483966  0.443483966  0.205775875

VASP's OUTCAR for Zn, relaxed in r2SCAN+rVV10
  FREE ENERGIE OF THE ION-ELECTRON SYSTEM (eV)
  ---------------------------------------------------
  free  energy   TOTEN  =       -16.99606166 eV
  energy  without entropy=      -16.99512434  energy(sigma->0) =      -16.99559300
  in kB     -11.28414   -11.28414    16.20640     0.00000     0.00000     0.00000
  external pressure =       -2.12 kB  Pullay stress =        0.00 kB
 VOLUME and BASIS-vectors are now :
 -----------------------------------------------------------------------------
  energy-cutoff  :      600.00
  volume of cell :       28.47
      direct lattice vectors                 reciprocal lattice vectors
     2.604267175  0.000000000  0.000000000     0.383985180  0.221693947 -0.000000000
    -1.302133587  2.255361531  0.000000000     0.000000000  0.443387894  0.000000000
     0.000000000  0.000000000  4.846569751     0.000000000 -0.000000000  0.206331499
  length of vectors
     2.604267175  2.604267175  4.846569751     0.443387894  0.443387894  0.206331499

VASP's OUTCAR for H, relaxed in r2SCAN+D3(BJ)
  FREE ENERGIE OF THE ION-ELECTRON SYSTEM (eV)
  ---------------------------------------------------
  free  energy   TOTEN  =       -13.8433496701 eV
  energy  without entropy=      -13.8433496701  energy(sigma->0) =      -13.84334967
 Edisp (eV)   -0.03571
  in kB      -3.86907    -3.78549    -3.84968     0.00000     0.00000     0.07054
  external pressure =       -3.83 kB  Pullay stress =        0.00 kB
 VOLUME and BASIS-vectors are now :
 -----------------------------------------------------------------------------
  energy-cutoff  :      600.00
  volume of cell :       50.74
      direct lattice vectors                 reciprocal lattice vectors
    -3.302437926  0.000000000 -0.009398329    -0.302828509  0.000000000  0.007698657
    -0.083982230  0.000000000 -3.303461126     0.000861545  0.000000000 -0.302734713
     0.000000000 -4.650890001  0.000000000     0.000000000 -0.215012610  0.000000000
  length of vectors
     3.302451299  3.304528473  4.650890001     0.302926353  0.302735938  0.215012610

VASP's OUTCAR for H, relaxed in r2SCAN+D4
  FREE ENERGIE OF THE ION-ELECTRON SYSTEM (eV)
  ---------------------------------------------------
  free  energy   TOTEN  =       -13.8389257102 eV
  energy  without entropy=      -13.8389257102  energy(sigma->0) =      -13.83892571
  Edisp (eV):   -0.03009
  in kB      -3.80377    -3.74714    -3.76556    -0.00000     0.00000     0.07064
  external pressure =       -3.77 kB  Pullay stress =        0.00 kB
 VOLUME and BASIS-vectors are now :
 -----------------------------------------------------------------------------
  energy-cutoff  :      600.00
  volume of cell :       53.02
      direct lattice vectors                 reciprocal lattice vectors
    -3.350441154  0.000000000 -0.011129323    -0.298493846  0.000000000  0.007733291
    -0.086803850  0.000000000 -3.350503036     0.000991503 -0.000000000 -0.298488333
    -0.000000000 -4.723377604  0.000000000     0.000000000 -0.211712906  0.000000000
  length of vectors
     3.350459638  3.351627291  4.723377604     0.298594005  0.298489980  0.211712906

VASP's OUTCAR for H2 gas, relaxed in r2SCAN+D3(BJ)
  FREE ENERGIE OF THE ION-ELECTRON SYSTEM (eV)
  ---------------------------------------------------
  free  energy   TOTEN  =        -6.90710176 eV
  energy  without entropy=       -6.90710176  energy(sigma->0) =       -6.90710176
 Edisp (eV)   -0.00060
  in kB      -0.06120    -0.06067    -0.05795     0.00000     0.00003     0.00007
  external pressure =       -0.06 kB  Pullay stress =        0.00 kB
 VOLUME and BASIS-vectors are now :
 -----------------------------------------------------------------------------
  energy-cutoff  :      600.00
  volume of cell :     1541.11
      direct lattice vectors                 reciprocal lattice vectors
    11.018440000  0.000000000  0.000000000     0.090756949 -0.000000000 -0.000000000
     0.000000000 11.334060000  0.000000000    -0.000000000  0.088229637 -0.000000000
     0.000000000  0.000000000 12.340380000     0.000000000 -0.000000000  0.081034782
  length of vectors
    11.018440000 11.334060000 12.340380000     0.090756949  0.088229637  0.081034782

VASP's OUTCAR for H2 gas, relaxed in r2SCAN+D4
  FREE ENERGIE OF THE ION-ELECTRON SYSTEM (eV)
  ---------------------------------------------------
  free  energy   TOTEN  =        -6.90701610 eV
  energy  without entropy=       -6.90701610  energy(sigma->0) =       -6.90701610
  Edisp (eV):   -0.00051
  in kB      -0.06120    -0.06067    -0.05812     0.00000     0.00004     0.00007
  external pressure =       -0.06 kB  Pullay stress =        0.00 kB
 VOLUME and BASIS-vectors are now :
 -----------------------------------------------------------------------------
  energy-cutoff  :      600.00
  volume of cell :     1541.11
      direct lattice vectors                 reciprocal lattice vectors
    11.018440000  0.000000000  0.000000000     0.090756949 -0.000000000 -0.000000000
     0.000000000 11.334060000  0.000000000    -0.000000000  0.088229637 -0.000000000
     0.000000000  0.000000000 12.340380000     0.000000000 -0.000000000  0.081034782
  length of vectors
    11.018440000 11.334060000 12.340380000     0.090756949  0.088229637  0.081034782

VASP's OUTCAR for H2 gas, relaxed in r2SCAN+rVV10
  FREE ENERGIE OF THE ION-ELECTRON SYSTEM (eV)
  ---------------------------------------------------
  free  energy   TOTEN  =        -6.8166206694 eV
  energy  without entropy=       -6.8166206694  energy(sigma->0) =       -6.81662067
  in kB       -0.0612487     -0.0607115     -0.0563294     -0.0000011     -0.0000455      0.0001158
  external PRESSURE =      -0.0594299 kB  Pullay stress =       0.0000000 kB
 VOLUME and BASIS-vectors are now :
 -----------------------------------------------------------------------------
  energy-cutoff  :      600.00
  volume of cell :     1541.11
      direct lattice vectors                 reciprocal lattice vectors
    11.018440000  0.000000000  0.000000000     0.090756949 -0.000000000 -0.000000000
     0.000000000 11.334060000  0.000000000     0.000000000  0.088229637 -0.000000000
     0.000000000  0.000000000 12.340380000     0.000000000 -0.000000000  0.081034782
  length of vectors
    11.018440000 11.334060000 12.340380000     0.090756949  0.088229637  0.081034782

VASP's OUTCAR for ZnI2 gas, relaxed in r2SCAN+D3(BJ)
  FREE ENERGIE OF THE ION-ELECTRON SYSTEM (eV)
  ---------------------------------------------------
  free  energy   TOTEN  =       -59.10053735 eV
  energy  without entropy=      -59.10053735  energy(sigma->0) =      -59.10053735
 Edisp (eV)   -0.02751
  in kB      -0.01730    -0.01135    -0.01776    -0.00065    -0.00034    -0.00026
  external pressure =       -0.02 kB  Pullay stress =        0.00 kB
 VOLUME and BASIS-vectors are now :
 -----------------------------------------------------------------------------
  energy-cutoff  :      600.00
  volume of cell :     2776.68
      direct lattice vectors                 reciprocal lattice vectors
    13.832070000 -0.000000000 -0.000000000     0.072295759 -0.000000000 -0.000000000
     0.000000000 14.020590000 -0.000000000     0.000000000  0.071323675  0.000000000
     0.000000000 -0.000000000 14.317690000     0.000000000  0.000000000  0.069843669
  length of vectors
    13.832070000 14.020590000 14.317690000     0.072295759  0.071323675  0.069843669

VASP's OUTCAR for ZnI2 gas, relaxed in r2SCAN+D4
  FREE ENERGIE OF THE ION-ELECTRON SYSTEM (eV)
  ---------------------------------------------------
  free  energy   TOTEN  =       -59.09407240 eV
  energy  without entropy=      -59.09407240  energy(sigma->0) =      -59.09407240
  Edisp (eV):   -0.02105
  in kB      -0.01715    -0.01121    -0.01762    -0.00059    -0.00039    -0.00031
  external pressure =       -0.02 kB  Pullay stress =        0.00 kB
 VOLUME and BASIS-vectors are now :
 -----------------------------------------------------------------------------
  energy-cutoff  :      600.00
  volume of cell :     2776.68
      direct lattice vectors                 reciprocal lattice vectors
    13.832070000 -0.000000000 -0.000000000     0.072295759 -0.000000000 -0.000000000
     0.000000000 14.020590000 -0.000000000     0.000000000  0.071323675  0.000000000
     0.000000000 -0.000000000 14.317690000     0.000000000  0.000000000  0.069843669
  length of vectors
    13.832070000 14.020590000 14.317690000     0.072295759  0.071323675  0.069843669

VASP's OUTCAR for ZnI2 gas, relaxed in r2SCAN+rVV10
  FREE ENERGIE OF THE ION-ELECTRON SYSTEM (eV)
  ---------------------------------------------------
  free  energy   TOTEN  =       -57.7512863526 eV
  energy  without entropy=      -57.7512863526  energy(sigma->0) =      -57.75128635
  in kB       -0.0223449     -0.0163896     -0.0228261     -0.0018669      0.0008172      0.0009676
  external PRESSURE =      -0.0205202 kB  Pullay stress =       0.0000000 kB
 VOLUME and BASIS-vectors are now :
 -----------------------------------------------------------------------------
  energy-cutoff  :      600.00
  volume of cell :     2776.68
      direct lattice vectors                 reciprocal lattice vectors
    13.832070000  0.000000000  0.000000000     0.072295759 -0.000000000 -0.000000000
     0.000000000 14.020590000 -0.000000000     0.000000000  0.071323675  0.000000000
     0.000000000 -0.000000000 14.317690000     0.000000000  0.000000000  0.069843669
  length of vectors
    13.832070000 14.020590000 14.317690000     0.072295759  0.071323675  0.069843669
